# More states and competing phases in DFT: CoSn4S2N2O12

DFT here is VASP in r²SCAN+rVV10.

Co3S8, as DFT relaxed it:
R-3; a 7.764, b 7.764, c 9.369, α 90.0, β 90.0, γ 120.0
Co 9e 0.167 0.833 0.333
S 18f 0.423 0.354 0.465
S 6c 0.000 0.000 0.614
Co has 6 neighbours at 2.27–2.29 Å; S has 3 or 4 neighbours at 2.07–2.29 Å.

The relaxation of Co3S8 on the coarser k-mesh, printed by the script:
step   energy/eV  volume/Å³  force/(eV/Å)  pressure/GPa  cycles
   1  -108.83699    166.045        0.3927        -1.186      19
   2   -108.8743    162.782        0.0382         0.014      13
   3   -108.8751    162.978        0.0082         0.236      16
   4  -108.87369    163.445        0.0205        -1.164      17
   5  -108.87495    163.049        0.0012        -0.078      14

VASP's OSZICAR for Co3S8, on the final 6×6×6 k-mesh:
       N       E                     dE             d eps       ncg     rms          rms(c)
DAV:   1     0.158196823840E+04    0.15820E+04   -0.54544E+04 18428   0.324E+03
DAV:   2     0.879612608722E+02   -0.14940E+04   -0.14135E+04 19548   0.113E+03
DAV:   3    -0.125873161732E+03   -0.21383E+03   -0.20201E+03 20878   0.494E+02
DAV:   4    -0.151388637189E+03   -0.25515E+02   -0.24255E+02 21080   0.167E+02
DAV:   5    -0.154778574286E+03   -0.33899E+01   -0.32354E+01 20488   0.486E+01
DAV:   6    -0.155440437699E+03   -0.66186E+00   -0.63771E+00 21120   0.253E+01    0.500E+01
DAV:   7    -0.117377846210E+03    0.38063E+02   -0.25314E+02 16904   0.471E+02    0.464E+01
DAV:   8    -0.106175166410E+03    0.11203E+02   -0.35441E+01 17584   0.298E+02    0.155E+01
DAV:   9    -0.107946659628E+03   -0.17715E+01   -0.87994E+00 20472   0.810E+01    0.995E+00
DAV:  10    -0.108471066872E+03   -0.52441E+00   -0.18313E+00 21024   0.383E+01    0.526E+00
DAV:  11    -0.108739988019E+03   -0.26892E+00   -0.60806E-01 20064   0.239E+01    0.386E+00
DAV:  12    -0.108852542451E+03   -0.11255E+00   -0.13732E-01 20120   0.140E+01    0.145E+00
DAV:  13    -0.108882531632E+03   -0.29989E-01   -0.57008E-02 20720   0.516E+00    0.601E-01
DAV:  14    -0.108890290202E+03   -0.77586E-02   -0.83122E-03 20912   0.288E+00    0.298E-01
DAV:  15    -0.108891111381E+03   -0.82118E-03   -0.29278E-03 21056   0.172E+00    0.129E-01
DAV:  16    -0.108891389199E+03   -0.27782E-03   -0.65960E-04 21048   0.732E-01    0.425E-02
DAV:  17    -0.108891433655E+03   -0.44456E-04   -0.13277E-04 18728   0.208E-01    0.305E-02
DAV:  18    -0.108891438075E+03   -0.44192E-05   -0.40763E-05 11936   0.157E-01    0.133E-02
DAV:  19    -0.108891436668E+03    0.14062E-05   -0.47834E-06  8272   0.851E-02
   1 F= -.10889144E+03 E0= -.10888659E+03  d E =-.969653E-02  mag=     1.0005

N, as DFT relaxed it:
P42/mnm; a 3.963, b 3.963, c 5.140, α 90.0, β 90.0, γ 90.0
N 4f 0.902 0.902 0.000
N–N contacts of 1.10 Å.

The relaxation of N on the coarser k-mesh, printed by the script:
step  energy/eV  volume/Å³  force/(eV/Å)  pressure/GPa  cycles
   1  -36.09055     89.163        0.7985          0.74       8
   2   -36.0929     87.388        0.8177         0.817       9
   3  -36.09998     82.655        0.3877         0.419       8
   4  -36.10111     82.069        0.0048        -0.115       8
   5  -36.10132     81.142        0.0217        -0.126       8
   6  -36.10168     80.093        0.0029        -0.033       7
   7  -36.10164     80.718        0.0047        -0.097       9

VASP's OSZICAR for N, on the final 8×8×7 k-mesh:
       N       E                     dE             d eps       ncg     rms          rms(c)
DAV:   1    -0.361053631911E+02   -0.36105E+02   -0.62533E-01  2880   0.129E+01    0.654E-01
DAV:   2    -0.361016075789E+02    0.37556E-02   -0.13183E-02  3856   0.107E+00    0.344E-01
DAV:   3    -0.361016013554E+02    0.62235E-05   -0.34395E-03  4232   0.624E-01    0.723E-02
DAV:   4    -0.361016443095E+02   -0.42954E-04   -0.12937E-04  4576   0.113E-01    0.242E-02
DAV:   5    -0.361016557735E+02   -0.11464E-04   -0.96922E-06  3792   0.270E-02    0.373E-03
DAV:   6    -0.361016569957E+02   -0.12222E-05   -0.75123E-07  3240   0.107E-02    0.120E-03
DAV:   7    -0.361016577175E+02   -0.72180E-06   -0.36364E-07  3216   0.700E-03
   1 F= -.36101658E+02 E0= -.36101658E+02  d E =-.258981E-11
